# A search under pressure: K2Ti3Al4SN8

DFT here is VASP in r²SCAN+rVV10.

P1 at 20 GPa, as DFT relaxed it:
P3m1; a 2.904, b 2.904, c 24.315, α 90.0, β 90.0, γ 120.0
K 1c 0.667 0.333 0.779
K 1b 0.333 0.667 0.063
Ti 1b 0.333 0.667 0.660
Ti 1c 0.667 0.333 0.943
Ti 1c 0.667 0.333 0.183
Al 1a 0.000 0.000 0.282
Al 1c 0.667 0.333 0.468
Al 1b 0.333 0.667 0.375
Al 1a 0.000 0.000 0.561
S 1b 0.333 0.667 0.875
N 1a 0.000 0.000 0.422
N 1c 0.667 0.333 0.329
N 1b 0.333 0.667 0.514
N 1a 0.000 0.000 0.700
N 1c 0.667 0.333 0.606
N 1a 0.000 0.000 0.144
N 1a 0.000 0.000 0.981
N 1b 0.333 0.667 0.238
K has 6 S/N at 2.55–2.86 Å; Ti has 6 S/N at 1.92–2.36 Å; Al has 6 N at 2.00–2.03 Å; Ti–Ti contacts of 2.90 Å.

VASP's OSZICAR for P1 at 20 GPa, and the stress from its OUTCAR, to which the script adds a correction for the finite basis (the Pulay stress):
       N       E                     dE             d eps       ncg     rms          rms(c)
DAV:   1    -0.207545916942E+03   -0.20755E+03   -0.12459E+01 12424   0.700E+01    0.294E+01
DAV:   2    -0.986446116823E+03   -0.77890E+03   -0.38801E+03 13200   0.261E+02    0.127E+02
DAV:   3    -0.176366401163E+03    0.81008E+03   -0.78359E+02 13192   0.318E+02    0.553E+01
DAV:   4    -0.184347520404E+03   -0.79811E+01   -0.40361E+02 12944   0.141E+02    0.242E+01
DAV:   5    -0.199219202856E+03   -0.14872E+02   -0.22630E+02 12968   0.760E+01    0.185E+01
DAV:   6    -0.197821553197E+03    0.13976E+01   -0.34288E+01 12776   0.397E+01    0.151E+01
DAV:   7    -0.195160896423E+03    0.26607E+01   -0.99574E+00 12504   0.185E+01    0.105E+01
DAV:   8    -0.193647856299E+03    0.15130E+01   -0.42179E+00 12544   0.151E+01    0.687E+00
DAV:   9    -0.192742695175E+03    0.90516E+00   -0.16358E+00 12712   0.110E+01    0.451E+00
DAV:  10    -0.192115352171E+03    0.62734E+00   -0.12870E+00 12480   0.114E+01    0.257E+00
DAV:  11    -0.192050272939E+03    0.65079E-01   -0.78641E-01 12888   0.630E+00    0.257E+00
DAV:  12    -0.191943875114E+03    0.10640E+00   -0.15071E-01 12320   0.292E+00    0.200E+00
DAV:  13    -0.191829853945E+03    0.11402E+00   -0.90200E-02 12280   0.311E+00    0.156E+00
DAV:  14    -0.191708743038E+03    0.12111E+00   -0.21029E-01 11848   0.425E+00    0.899E-01
DAV:  15    -0.191691343923E+03    0.17399E-01   -0.11370E-01 11544   0.204E+00    0.843E-01
DAV:  16    -0.191661713656E+03    0.29630E-01   -0.20254E-02 12544   0.127E+00    0.770E-01
DAV:  17    -0.191637621779E+03    0.24092E-01   -0.11125E-02 12536   0.888E-01    0.688E-01
DAV:  18    -0.191580464648E+03    0.57157E-01   -0.10613E-02 11808   0.202E+00    0.569E-01
DAV:  19    -0.191520974300E+03    0.59490E-01   -0.39264E-02 11976   0.225E+00    0.521E-01
DAV:  20    -0.191519036250E+03    0.19380E-02   -0.21867E-02 11912   0.719E-01    0.455E-01
DAV:  21    -0.191532735818E+03   -0.13700E-01   -0.26590E-03 11936   0.736E-01    0.501E-01
DAV:  22    -0.191493105560E+03    0.39630E-01   -0.19080E-02 11912   0.235E+00    0.293E-01
DAV:  23    -0.191485995275E+03    0.71103E-02   -0.20433E-02 12416   0.950E-01    0.216E-01
DAV:  24    -0.191486247462E+03   -0.25219E-03   -0.38769E-03 11456   0.325E-01    0.208E-01
DAV:  25    -0.191486303322E+03   -0.55861E-04   -0.18230E-04 11944   0.962E-02    0.207E-01
DAV:  26    -0.191485506673E+03    0.79665E-03   -0.45912E-04  8664   0.172E-01    0.207E-01
DAV:  27    -0.191485907597E+03   -0.40092E-03   -0.35991E-04 11072   0.174E-01    0.200E-01
DAV:  28    -0.191483961257E+03    0.19463E-02   -0.16748E-02 11088   0.121E+00    0.310E-01
DAV:  29    -0.191483396075E+03    0.56518E-03   -0.34178E-03 12040   0.395E-01    0.241E-01
DAV:  30    -0.191483165253E+03    0.23082E-03   -0.49422E-04 10928   0.131E-01    0.206E-01
DAV:  31    -0.191483123725E+03    0.41528E-04   -0.15119E-04 11824   0.164E-01    0.197E-01
DAV:  32    -0.191482505779E+03    0.61795E-03   -0.11027E-03 11296   0.217E-01    0.114E-01
DAV:  33    -0.191482520132E+03   -0.14353E-04   -0.16395E-04 11272   0.992E-02    0.111E-01
DAV:  34    -0.191482531028E+03   -0.10896E-04   -0.17562E-05  7952   0.351E-02    0.113E-01
DAV:  35    -0.191482459336E+03    0.71692E-04   -0.62779E-05 10616   0.544E-02    0.902E-02
DAV:  36    -0.191482387133E+03    0.72203E-04   -0.45905E-04 11624   0.140E-01    0.524E-02
DAV:  37    -0.191482440478E+03   -0.53345E-04   -0.13531E-04 10880   0.104E-01    0.562E-02
DAV:  38    -0.191482425380E+03    0.15098E-04   -0.29628E-05  8752   0.418E-02    0.457E-02
DAV:  39    -0.191482400978E+03    0.24402E-04   -0.11159E-05  4592   0.351E-02    0.348E-02
DAV:  40    -0.191482362441E+03    0.38537E-04   -0.47670E-05  6328   0.627E-02    0.168E-02
DAV:  41    -0.191482370513E+03   -0.80721E-05   -0.11244E-05  5208   0.463E-02    0.202E-02
DAV:  42    -0.191482371320E+03   -0.80661E-06   -0.52251E-06  4800   0.301E-02
   1 F= -.19148237E+03 E0= -.19147951E+03  d E =-.571970E-02
  in kB     191.93097   191.93097   193.54550    -0.00000    -0.00000    -0.00000
  external pressure =      192.47 kB  Pullay stress =        0.00 kB

P2 at 20 GPa, as DFT relaxed it:
P3m1; a 2.904, b 2.904, c 24.316, α 90.0, β 90.0, γ 120.0
K 1b 0.333 0.667 0.780
K 1a 0.000 0.000 0.063
Ti 1a 0.000 0.000 0.661
Ti 1c 0.667 0.333 0.944
Ti 1b 0.333 0.667 0.184
Al 1c 0.667 0.333 0.283
Al 1b 0.333 0.667 0.469
Al 1a 0.000 0.000 0.376
Al 1c 0.667 0.333 0.562
S 1a 0.000 0.000 0.875
N 1c 0.667 0.333 0.423
N 1b 0.333 0.667 0.330
N 1a 0.000 0.000 0.515
N 1c 0.667 0.333 0.701
N 1b 0.333 0.667 0.607
N 1c 0.667 0.333 0.145
N 1b 0.333 0.667 0.982
N 1a 0.000 0.000 0.239
K has 6 S/N at 2.54–2.86 Å; Ti has 6 S/N at 1.92–2.36 Å; Al has 6 N at 2.00–2.03 Å; Ti–Ti contacts of 2.90 Å.

VASP's OSZICAR for P2 at 20 GPa, and the stress from its OUTCAR, to which the script adds a correction for the finite basis (the Pulay stress):
       N       E                     dE             d eps       ncg     rms          rms(c)
DAV:   1    -0.196021237410E+03   -0.19602E+03   -0.86131E+00 12048   0.542E+01    0.960E+00
DAV:   2    -0.242410684138E+03   -0.46389E+02   -0.47106E+01 12944   0.718E+01    0.546E+01
DAV:   3    -0.193223478050E+03    0.49187E+02   -0.11238E+02 12616   0.679E+01    0.823E+00
DAV:   4    -0.192633202704E+03    0.59028E+00   -0.58244E+00 12352   0.186E+01    0.549E+00
DAV:   5    -0.192452321732E+03    0.18088E+00   -0.31169E+00 12496   0.100E+01    0.483E+00
DAV:   6    -0.192143173038E+03    0.30915E+00   -0.57391E-01 12496   0.742E+00    0.296E+00
DAV:   7    -0.191897843825E+03    0.24533E+00   -0.17863E-01 12688   0.475E+00    0.217E+00
DAV:   8    -0.191748934343E+03    0.14891E+00   -0.90060E-02 12424   0.334E+00    0.163E+00
DAV:   9    -0.191650130452E+03    0.98804E-01   -0.63220E-02 12592   0.286E+00    0.119E+00
DAV:  10    -0.191552005897E+03    0.98125E-01   -0.56427E-02 12152   0.332E+00    0.727E-01
DAV:  11    -0.191516259814E+03    0.35746E-01   -0.46397E-02 12008   0.230E+00    0.741E-01
DAV:  12    -0.191496630072E+03    0.19630E-01   -0.26138E-02 12136   0.127E+00    0.640E-01
DAV:  13    -0.191496312184E+03    0.31789E-03   -0.84107E-03 11768   0.521E-01    0.651E-01
DAV:  14    -0.191493253281E+03    0.30589E-02   -0.76256E-04 12248   0.419E-01    0.682E-01
DAV:  15    -0.191480928996E+03    0.12324E-01   -0.65642E-03 11744   0.117E+00    0.664E-01
DAV:  16    -0.191486321247E+03   -0.53923E-02   -0.28882E-02 11992   0.881E-01    0.972E-01
DAV:  17    -0.191470942236E+03    0.15379E-01   -0.82440E-02 11440   0.138E+00    0.654E-01
DAV:  18    -0.191472225343E+03   -0.12831E-02   -0.37381E-03 11960   0.419E-01    0.676E-01
DAV:  19    -0.191467197124E+03    0.50282E-02   -0.96042E-03 11600   0.573E-01    0.469E-01
DAV:  20    -0.191471106863E+03   -0.39097E-02   -0.70889E-03 11432   0.881E-01    0.531E-01
DAV:  21    -0.191477688810E+03   -0.65819E-02   -0.27485E-02 11824   0.125E+00    0.978E-01
DAV:  22    -0.191479995786E+03   -0.23070E-02   -0.64076E-03 12248   0.430E-01    0.113E+00
DAV:  23    -0.191485979007E+03   -0.59832E-02   -0.18495E-03 12920   0.475E-01    0.130E+00
DAV:  24    -0.191488053309E+03   -0.20743E-02   -0.51387E-03 11528   0.587E-01    0.103E+00
DAV:  25    -0.191482007358E+03    0.60460E-02   -0.91711E-03 12520   0.141E+00    0.834E-01
DAV:  26    -0.191465432111E+03    0.16575E-01   -0.27010E-02 11056   0.980E-01    0.466E-01
DAV:  27    -0.191458940275E+03    0.64918E-02   -0.96204E-03 11504   0.937E-01    0.481E-01
DAV:  28    -0.191457143505E+03    0.17968E-02   -0.12621E-02 11576   0.141E+00    0.683E-01
DAV:  29    -0.191451883261E+03    0.52602E-02   -0.97749E-03 12024   0.103E+00    0.641E-01
DAV:  30    -0.191451377358E+03    0.50590E-03   -0.37278E-03 11800   0.333E-01    0.530E-01
DAV:  31    -0.191450920253E+03    0.45710E-03   -0.50552E-04 11632   0.217E-01    0.451E-01
DAV:  32    -0.191450736770E+03    0.18348E-03   -0.23041E-04 11592   0.212E-01    0.492E-01
DAV:  33    -0.191449383328E+03    0.13534E-02   -0.15380E-03 12088   0.367E-01    0.289E-01
DAV:  34    -0.191449377723E+03    0.56056E-05   -0.54785E-04 10640   0.121E-01    0.262E-01
DAV:  35    -0.191449398621E+03   -0.20898E-04   -0.56259E-05 11504   0.545E-02    0.250E-01
DAV:  36    -0.191449375454E+03    0.23167E-04   -0.35195E-05  9336   0.532E-02    0.239E-01
DAV:  37    -0.191449582191E+03   -0.20674E-03   -0.86757E-04 11632   0.175E-01    0.206E-01
DAV:  38    -0.191449503999E+03    0.78193E-04   -0.88881E-05 10832   0.774E-02    0.207E-01
DAV:  39    -0.191449388777E+03    0.11522E-03   -0.11530E-05  5472   0.509E-02    0.191E-01
DAV:  40    -0.191449033643E+03    0.35513E-03   -0.42821E-04 12080   0.169E-01    0.151E-01
DAV:  41    -0.191448927395E+03    0.10625E-03   -0.23755E-04 11384   0.132E-01    0.122E-01
DAV:  42    -0.191448902540E+03    0.24854E-04   -0.25740E-04 12384   0.119E-01    0.791E-02
DAV:  43    -0.191448900591E+03    0.19491E-05   -0.39133E-05  9304   0.438E-02
   1 F= -.19144890E+03 E0= -.19144612E+03  d E =-.556562E-02
  in kB     192.75503   192.75503   192.78659    -0.00000     0.00000     0.00000
  external pressure =      192.77 kB  Pullay stress =        0.00 kB

P3 at 20 GPa, as DFT relaxed it:
R3m; a 2.904, b 2.904, c 73.084, α 90.0, β 90.0, γ 120.0
K 3a 0.333 0.667 0.301
K 3a 0.333 0.667 0.062
Ti 3a 0.000 0.000 0.262
Ti 3a 0.000 0.000 0.023
Ti 3a 0.333 0.667 0.103
Al 3a 0.667 0.333 0.136
Al 3a 0.333 0.667 0.198
Al 3a 0.000 0.000 0.167
Al 3a 0.667 0.333 0.229
S 3a 0.000 0.000 0.333
N 3a 0.667 0.333 0.183
N 3a 0.333 0.667 0.152
N 3a 0.000 0.000 0.213
N 3a 0.667 0.333 0.275
N 3a 0.333 0.667 0.244
N 3a 0.667 0.333 0.090
N 3a 0.667 0.333 0.035
N 3a 0.000 0.000 0.121
K has 6 S/N at 2.55–2.86 Å; Ti has 6 S/N at 1.92–2.36 Å; Al has 6 N at 2.00–2.03 Å; Ti–Ti contacts of 2.90 Å.

VASP's OSZICAR for P3 at 20 GPa, and the stress from its OUTCAR, to which the script adds a correction for the finite basis (the Pulay stress):
       N       E                     dE             d eps       ncg     rms          rms(c)
DAV:   1    -0.195973950946E+03   -0.19597E+03   -0.94911E+00 28280   0.597E+01    0.959E+00
DAV:   2    -0.239871973752E+03   -0.43898E+02   -0.66226E+01 29792   0.704E+01    0.533E+01
DAV:   3    -0.193105073471E+03    0.46767E+02   -0.16463E+02 29128   0.688E+01    0.824E+00
DAV:   4    -0.192599850772E+03    0.50522E+00   -0.60245E+00 28296   0.190E+01    0.591E+00
DAV:   5    -0.192402542516E+03    0.19731E+00   -0.53016E+00 28608   0.121E+01    0.538E+00
DAV:   6    -0.192087361371E+03    0.31518E+00   -0.59121E-01 28776   0.685E+00    0.366E+00
DAV:   7    -0.191742189375E+03    0.34517E+00   -0.21095E-01 28632   0.585E+00    0.233E+00
DAV:   8    -0.191586722164E+03    0.15547E+00   -0.10087E-01 29016   0.359E+00    0.188E+00
DAV:   9    -0.191474859288E+03    0.11186E+00   -0.84075E-02 28280   0.326E+00    0.124E+00
DAV:  10    -0.191390322176E+03    0.84537E-01   -0.58512E-02 28504   0.301E+00    0.826E-01
DAV:  11    -0.191340669439E+03    0.49653E-01   -0.39336E-02 28712   0.256E+00    0.665E-01
DAV:  12    -0.191316891518E+03    0.23778E-01   -0.44031E-02 27720   0.175E+00    0.399E-01
DAV:  13    -0.191315778047E+03    0.11135E-02   -0.16125E-02 26848   0.721E-01    0.407E-01
DAV:  14    -0.191317357399E+03   -0.15794E-02   -0.12879E-03 29096   0.295E-01    0.445E-01
DAV:  15    -0.191312322637E+03    0.50348E-02   -0.29481E-03 28152   0.731E-01    0.439E-01
DAV:  16    -0.191298568834E+03    0.13754E-01   -0.46058E-02 27272   0.196E+00    0.299E-01
DAV:  17    -0.191297877593E+03    0.69124E-03   -0.97292E-03 27424   0.679E-01    0.203E-01
DAV:  18    -0.191297737007E+03    0.14059E-03   -0.17376E-03 27136   0.247E-01    0.165E-01
DAV:  19    -0.191297799596E+03   -0.62589E-04   -0.16344E-04 25424   0.130E-01    0.159E-01
DAV:  20    -0.191297523459E+03    0.27614E-03   -0.61743E-04 27200   0.219E-01    0.912E-02
DAV:  21    -0.191297430401E+03    0.93058E-04   -0.20715E-04 27040   0.159E-01    0.835E-02
DAV:  22    -0.191297108049E+03    0.32235E-03   -0.18883E-04 27800   0.249E-01    0.429E-02
DAV:  23    -0.191297028983E+03    0.79066E-04   -0.12956E-04 25096   0.807E-02    0.409E-02
DAV:  24    -0.191296917040E+03    0.11194E-03   -0.58908E-06 12832   0.797E-02    0.373E-02
DAV:  25    -0.191296759565E+03    0.15747E-03   -0.66332E-05 22208   0.117E-01    0.361E-02
DAV:  26    -0.191296687241E+03    0.72324E-04   -0.47352E-05 21056   0.723E-02    0.318E-02
DAV:  27    -0.191296717553E+03   -0.30312E-04   -0.26038E-05 18440   0.493E-02    0.317E-02
DAV:  28    -0.191296694192E+03    0.23360E-04   -0.18451E-06 11744   0.348E-02    0.311E-02
DAV:  29    -0.191296507740E+03    0.18645E-03   -0.16675E-05 15736   0.166E-01    0.250E-02
DAV:  30    -0.191296322716E+03    0.18502E-03   -0.18306E-04 24672   0.228E-01    0.194E-02
DAV:  31    -0.191296280762E+03    0.41953E-04   -0.17931E-04 24880   0.107E-01    0.171E-02
DAV:  32    -0.191296292620E+03   -0.11858E-04   -0.44947E-05 21464   0.438E-02    0.181E-02
DAV:  33    -0.191296299172E+03   -0.65520E-05   -0.12335E-06 12048   0.158E-02    0.185E-02
DAV:  34    -0.191296299943E+03   -0.77094E-06   -0.10159E-06 11248   0.167E-02
   1 F= -.19129630E+03 E0= -.19129384E+03  d E =-.491133E-02
  in kB     191.96743   191.96743   193.01213     0.00000     0.00000     0.00000
  external pressure =      192.32 kB  Pullay stress =        0.00 kB

TiN at 20 GPa, as DFT relaxed it:
Fm-3m; a 4.142, b 4.142, c 4.142, α 90.0, β 90.0, γ 90.0
Ti 4a 0.000 0.000 0.000
N 4b 0.500 0.000 0.000
Ti has 6 N at 2.07 Å; Ti–Ti contacts of 2.93 Å.

VASP's OSZICAR for TiN at 20 GPa, and the stress from its OUTCAR, to which the script adds a correction for the finite basis (the Pulay stress):
       N       E                     dE             d eps       ncg     rms          rms(c)
DAV:   1    -0.279054247361E+02   -0.27905E+02   -0.35395E-01  7600   0.826E+00    0.102E+00
DAV:   2    -0.278873221892E+02    0.18103E-01   -0.41190E-02  9032   0.476E+00    0.445E-01
DAV:   3    -0.278848640992E+02    0.24581E-02   -0.36827E-03  9232   0.120E+00    0.171E-01
DAV:   4    -0.278851678439E+02   -0.30374E-03   -0.45188E-04  7776   0.164E-01    0.188E-02
DAV:   5    -0.278851791121E+02   -0.11268E-04   -0.14078E-05  8000   0.329E-02    0.538E-03
DAV:   6    -0.278851813706E+02   -0.22585E-05   -0.28161E-06  7104   0.230E-02    0.172E-03
DAV:   7    -0.278851812920E+02    0.78537E-07   -0.26253E-07  5424   0.806E-03
   1 F= -.27885181E+02 E0= -.27882911E+02  d E =-.454005E-02
  in kB     181.99756   181.99756   181.99756     0.00000    -0.00000    -0.00000
  external pressure =      182.00 kB  Pullay stress =        0.00 kB

N at 20 GPa, as DFT relaxed it:
R-3c; a 7.389, b 7.389, c 10.403, α 90.0, β 90.0, γ 120.0
N 36f 0.462 0.397 0.118
N 12c 0.333 0.667 0.614
N–N contacts of 1.09 Å.

VASP's OSZICAR for N at 20 GPa, and the stress from its OUTCAR, to which the script adds a correction for the finite basis (the Pulay stress):
       N       E                     dE             d eps       ncg     rms          rms(c)
DAV:   1    -0.139744721678E+03   -0.13974E+03   -0.28698E+00  4835   0.219E+01    0.122E+00
DAV:   2    -0.139743300361E+03    0.14213E-02   -0.97107E-02  5104   0.201E+00    0.669E-01
DAV:   3    -0.139742971312E+03    0.32905E-03   -0.88617E-03  6011   0.747E-01    0.157E-01
DAV:   4    -0.139743101459E+03   -0.13015E-03   -0.14972E-04  5792   0.100E-01    0.397E-02
DAV:   5    -0.139743107192E+03   -0.57326E-05   -0.55450E-05  5496   0.444E-02    0.598E-03
DAV:   6    -0.139743107465E+03   -0.27338E-06   -0.13437E-06  2432   0.134E-02
   1 F= -.13974311E+03 E0= -.13974311E+03  d E =-.871933E-12
  in kB     195.99547   195.99547   197.47214     0.00000    -0.00000     0.00000
  external pressure =      196.49 kB  Pullay stress =        0.00 kB

AlN at 20 GPa, as DFT relaxed it:
Fm-3m; a 3.946, b 3.946, c 3.946, α 90.0, β 90.0, γ 90.0
Al 4a 0.000 0.000 0.000
N 4b 0.500 0.000 0.000
Al has 6 N at 1.97 Å.

VASP's OSZICAR for AlN at 20 GPa, and the stress from its OUTCAR, to which the script adds a correction for the finite basis (the Pulay stress):
       N       E                     dE             d eps       ncg     rms          rms(c)
DAV:   1    -0.186804807163E+02   -0.18680E+02   -0.44617E-01  3280   0.220E+00    0.184E+00
DAV:   2    -0.186788083102E+02    0.16724E-02   -0.13984E-02  4176   0.427E-01    0.112E+00
DAV:   3    -0.186792207798E+02   -0.41247E-03   -0.19180E-03  3712   0.115E-01    0.393E-01
DAV:   4    -0.186793028300E+02   -0.82050E-04   -0.23312E-04  4096   0.788E-02    0.217E-02
DAV:   5    -0.186793022836E+02    0.54646E-06   -0.28814E-06  3536   0.716E-03
   1 F= -.18679302E+02 E0= -.18679302E+02  d E =-.654372E-13
  in kB     196.83822   196.83822   196.83822     0.00000     0.00000    -0.00000
  external pressure =      196.84 kB  Pullay stress =        0.00 kB

K2S at 20 GPa, as DFT relaxed it:
P63/mmc; a 4.751, b 4.751, c 5.857, α 90.0, β 90.0, γ 120.0
K 2a 0.000 0.000 0.500
K 2c 0.667 0.333 0.750
S 2d 0.333 0.667 0.750
K has 5 or 6 S at 2.74–3.11 Å.

VASP's OSZICAR for K2S at 20 GPa, and the stress from its OUTCAR, to which the script adds a correction for the finite basis (the Pulay stress):
       N       E                     dE             d eps       ncg     rms          rms(c)
DAV:   1    -0.534531264522E+02   -0.53453E+02   -0.12527E+00  2992   0.585E+00    0.251E+00
DAV:   2    -0.534450469759E+02    0.80795E-02   -0.62540E-02  3040   0.165E+00    0.163E+00
DAV:   3    -0.534457149801E+02   -0.66800E-03   -0.18642E-02  3072   0.470E-01    0.747E-01
DAV:   4    -0.534454533445E+02    0.26164E-03   -0.10002E-03  3072   0.171E-01    0.273E-01
DAV:   5    -0.534451209012E+02    0.33244E-03   -0.11949E-03  3024   0.107E-01    0.408E-02
DAV:   6    -0.534451270100E+02   -0.61088E-05   -0.86443E-05  2704   0.437E-02    0.929E-03
DAV:   7    -0.534451268241E+02    0.18587E-06   -0.33809E-06  2528   0.115E-02
   1 F= -.53445127E+02 E0= -.53445127E+02  d E =-.106512E-12
  in kB     199.40124   199.40124   199.50450    -0.00000     0.00000     0.00000
  external pressure =      199.44 kB  Pullay stress =        0.00 kB
